# A search under pressure: Na4SrTe2F2

DFT here is VASP in r²SCAN+rVV10.

S218 at 15 GPa, as DFT relaxed it:
I4/mmm; a 9.982, b 9.982, c 6.130, α 90.0, β 90.0, γ 90.0
Na 8j 0.814 0.500 0.000
Na 8f 0.750 0.250 0.250
Sr 4e 0.000 0.000 0.252
Te 8i 0.000 0.282 0.000
F 8h 0.863 0.137 0.500
Na has 6 Te/F at 2.22–3.08 Å; Sr has 8 Te/F at 2.45–3.21 Å.

VASP's OSZICAR for S218 at 15 GPa, and the stress from its OUTCAR, to which the script adds a correction for the finite basis (the Pulay stress):
       N       E                     dE             d eps       ncg     rms          rms(c)
DAV:   1    -0.212700820240E+03   -0.21270E+03   -0.36233E+00  5184   0.107E+01    0.243E+01
DAV:   2    -0.212675455598E+03    0.25365E-01   -0.29149E-01  5880   0.450E+00    0.153E+01
DAV:   3    -0.212674110428E+03    0.13452E-02   -0.14267E-01  6520   0.284E+00    0.350E+00
DAV:   4    -0.212668055041E+03    0.60554E-02   -0.45936E-02  6352   0.157E+00    0.266E+00
DAV:   5    -0.212667256242E+03    0.79880E-03   -0.30361E-03  6792   0.353E-01    0.231E-01
DAV:   6    -0.212667327092E+03   -0.70850E-04   -0.45242E-04  7104   0.175E-01    0.207E-01
DAV:   7    -0.212667270487E+03    0.56605E-04   -0.38911E-05  5272   0.412E-02    0.106E-01
DAV:   8    -0.212667326822E+03   -0.56335E-04   -0.63773E-05  5368   0.551E-02    0.244E-02
DAV:   9    -0.212667326966E+03   -0.14454E-06   -0.64586E-06  3304   0.223E-02
   1 F= -.21266733E+03 E0= -.21266733E+03  d E =-.337391E-18
  in kB     148.73976   148.73976   148.56199    -0.00000     0.00000    -0.00000
  external pressure =      148.68 kB  Pullay stress =        0.00 kB

S1 at 15 GPa, as DFT relaxed it:
Cmcm; a 4.275, b 24.047, c 6.079, α 90.0, β 90.0, γ 90.0
Na 8f 0.500 0.624 0.998
Na 4c 0.500 0.940 0.250
Na 4a 0.000 0.000 0.000
Sr 4c 0.000 0.718 0.250
Te 4c 0.500 0.935 0.750
Te 4c 0.500 0.816 0.250
F 4c 0.500 0.683 0.250
F 4c 0.000 0.938 0.250
Na has 6 Te/F at 2.08–3.05 Å; Sr has 6 Te/F at 2.30–3.19 Å.

VASP's OSZICAR for S1 at 15 GPa, and the stress from its OUTCAR, to which the script adds a correction for the finite basis (the Pulay stress):
       N       E                     dE             d eps       ncg     rms          rms(c)
DAV:   1    -0.213152932176E+03   -0.21315E+03   -0.32781E+00  4232   0.125E+01    0.218E+01
DAV:   2    -0.213157769110E+03   -0.48369E-02   -0.53121E-01  4528   0.570E+00    0.140E+01
DAV:   3    -0.213145757842E+03    0.12011E-01   -0.14195E-01  5632   0.362E+00    0.301E+00
DAV:   4    -0.213141543762E+03    0.42141E-02   -0.45413E-02  5056   0.172E+00    0.155E+00
DAV:   5    -0.213140575185E+03    0.96858E-03   -0.40203E-03  5656   0.441E-01    0.262E-01
DAV:   6    -0.213140532431E+03    0.42754E-04   -0.11775E-03  5192   0.215E-01    0.409E-01
DAV:   7    -0.213140423848E+03    0.10858E-03   -0.19832E-04  5400   0.106E-01    0.504E-02
DAV:   8    -0.213140450847E+03   -0.26999E-04   -0.11187E-04  5472   0.855E-02    0.624E-02
DAV:   9    -0.213140446245E+03    0.46013E-05   -0.15812E-05  3864   0.324E-02
   1 F= -.21314045E+03 E0= -.21314045E+03  d E =-.730577E-28
  in kB     148.58706   149.88894   150.09790     0.00000    -0.00000     0.00000
  external pressure =      149.52 kB  Pullay stress =        0.00 kB

P1 at 15 GPa, as DFT relaxed it:
I-4m2; a 4.300, b 4.300, c 33.018, α 90.0, β 90.0, γ 90.0
Na 4e 0.000 0.000 0.935
Na 4f 0.500 0.000 0.873
Na 4f 0.000 0.500 0.873
Na 4f 0.000 0.500 0.500
Sr 4e 0.000 0.000 0.787
Te 4e 0.500 0.500 0.813
Te 4e 0.000 0.000 0.564
F 2a 0.000 0.000 0.000
F 2d 0.000 0.500 0.750
F 4e 0.000 0.000 0.868
Na has 6 Te/F at 2.15–3.04 Å; Sr has 8 Te/F at 2.47–3.29 Å.

VASP's OSZICAR for P1 at 15 GPa, and the stress from its OUTCAR, to which the script adds a correction for the finite basis (the Pulay stress):
       N       E                     dE             d eps       ncg     rms          rms(c)
DAV:   1    -0.212517874783E+03   -0.21252E+03   -0.28656E+00  4416   0.156E+01    0.184E+01
DAV:   2    -0.212537643491E+03   -0.19769E-01   -0.10423E+00  4424   0.701E+00    0.128E+01
DAV:   3    -0.212508423394E+03    0.29220E-01   -0.19875E-01  5360   0.415E+00    0.398E+00
DAV:   4    -0.212502711216E+03    0.57122E-02   -0.75688E-02  4744   0.231E+00    0.168E+00
DAV:   5    -0.212500879752E+03    0.18315E-02   -0.94420E-03  5472   0.662E-01    0.736E-01
DAV:   6    -0.212500263704E+03    0.61605E-03   -0.25235E-03  5736   0.276E-01    0.579E-01
DAV:   7    -0.212499834386E+03    0.42932E-03   -0.58832E-04  6360   0.234E-01    0.220E-01
DAV:   8    -0.212499990175E+03   -0.15579E-03   -0.63140E-04  4600   0.144E-01    0.835E-02
DAV:   9    -0.212499993378E+03   -0.32035E-05   -0.37161E-05  5040   0.309E-02
   1 F= -.21249999E+03 E0= -.21249999E+03  d E =-.568227E-18
  in kB     148.72110   148.72110   149.64534     0.00000    -0.00000     0.00000
  external pressure =      149.03 kB  Pullay stress =        0.00 kB

SrTe at 15 GPa, as DFT relaxed it:
Fm-3m; a 6.150, b 6.150, c 6.150, α 90.0, β 90.0, γ 90.0
Sr 4a 0.000 0.000 0.000
Te 4b 0.500 0.000 0.000
Sr has 6 Te at 3.08 Å.

VASP's OSZICAR for SrTe at 15 GPa, and the stress from its OUTCAR, to which the script adds a correction for the finite basis (the Pulay stress):
       N       E                     dE             d eps       ncg     rms          rms(c)
DAV:   1    -0.482807725081E+02   -0.48281E+02   -0.81963E-01  1328   0.296E+00    0.122E+01
DAV:   2    -0.482676308741E+02    0.13142E-01   -0.27647E-02  1552   0.641E-01    0.708E+00
DAV:   3    -0.482654842879E+02    0.21466E-02   -0.29081E-02  1712   0.558E-01    0.107E+00
DAV:   4    -0.482648143602E+02    0.66993E-03   -0.20855E-03  1504   0.181E-01    0.546E-01
DAV:   5    -0.482647918828E+02    0.22477E-04   -0.16578E-04  1696   0.581E-02    0.759E-01
DAV:   6    -0.482647806272E+02    0.11256E-04   -0.81195E-05  1760   0.318E-02    0.145E-02
DAV:   7    -0.482647810032E+02   -0.37597E-06   -0.35377E-06  1552   0.662E-03
   1 F= -.48264781E+02 E0= -.48264781E+02  d E =-.524547E-12
  in kB     148.90073   148.90073   148.90073     0.00000     0.00000    -0.00000
  external pressure =      148.90 kB  Pullay stress =        0.00 kB

SrF2 at 15 GPa, as DFT relaxed it:
Pnma; a 5.839, b 3.603, c 7.174, α 90.0, β 90.0, γ 90.0
Sr 4c 0.247 0.750 0.880
F 4c 0.149 0.750 0.567
F 4c 0.536 0.750 0.320
Sr has 9 F at 2.32–2.63 Å.

VASP's OSZICAR for SrF2 at 15 GPa, and the stress from its OUTCAR, to which the script adds a correction for the finite basis (the Pulay stress):
       N       E                     dE             d eps       ncg     rms          rms(c)
DAV:   1    -0.150980778870E+03   -0.15098E+03   -0.26100E+00  4096   0.123E+01    0.283E+01
DAV:   2    -0.150945588576E+03    0.35190E-01   -0.13303E-01  5128   0.357E+00    0.160E+01
DAV:   3    -0.150943070405E+03    0.25182E-02   -0.50035E-02  4744   0.131E+00    0.110E+00
DAV:   4    -0.150941608670E+03    0.14617E-02   -0.94536E-03  4968   0.958E-01    0.111E+00
DAV:   5    -0.150941701174E+03   -0.92504E-04   -0.47784E-04  5040   0.160E-01    0.775E-01
DAV:   6    -0.150941647640E+03    0.53534E-04   -0.20264E-04  4456   0.963E-02    0.701E-02
DAV:   7    -0.150941646757E+03    0.88300E-06   -0.13189E-05  3264   0.395E-02
   1 F= -.15094165E+03 E0= -.15094165E+03  d E =-.945288E-34
  in kB     146.00476   147.27473   147.11010     0.00000     0.00000     0.00000
  external pressure =      146.80 kB  Pullay stress =        0.00 kB

Na3TeF at 15 GPa, as DFT relaxed it:
Pm-3m; a 4.271, b 4.271, c 4.271, α 90.0, β 90.0, γ 90.0
Na 3d 0.000 0.500 0.000
Te 1b 0.500 0.500 0.500
F 1a 0.000 0.000 0.000
Na has 6 Te/F at 2.14–3.02 Å.

VASP's OSZICAR for Na3TeF at 15 GPa, and the stress from its OUTCAR, to which the script adds a correction for the finite basis (the Pulay stress):
       N       E                     dE             d eps       ncg     rms          rms(c)
DAV:   1    -0.465158243759E+02   -0.46516E+02   -0.65821E-01  1376   0.632E+00    0.169E+00
DAV:   2    -0.465116443708E+02    0.41800E-02   -0.59271E-02  1712   0.279E+00    0.167E+00
DAV:   3    -0.465105855044E+02    0.10589E-02   -0.46917E-03  1936   0.819E-01    0.803E-01
DAV:   4    -0.465101305871E+02    0.45492E-03   -0.53802E-04  2256   0.366E-01    0.238E-01
DAV:   5    -0.465098284295E+02    0.30216E-03   -0.11167E-04  2016   0.130E-01    0.229E-02
DAV:   6    -0.465097548081E+02    0.73621E-04   -0.30685E-05  2272   0.840E-02    0.132E-02
DAV:   7    -0.465097382626E+02    0.16546E-04   -0.68142E-06  1840   0.336E-02    0.875E-03
DAV:   8    -0.465097315404E+02    0.67221E-05   -0.43823E-07  1136   0.516E-03    0.354E-03
DAV:   9    -0.465097319430E+02   -0.40258E-06   -0.76353E-08  1024   0.253E-03
   1 F= -.46509732E+02 E0= -.46509732E+02  d E =-.719044E-20
  in kB     147.55404   147.55404   147.55404     0.00000    -0.00000    -0.00000
  external pressure =      147.55 kB  Pullay stress =        0.00 kB
